# Powder patterns and thermal motion: K2NaCa6Ta6Tl2CuO24, polymorph F2

DFT here is VASP in r²SCAN+rVV10.

The nominal charges in K2NaCa6Ta6Tl2CuO24 are K +1, Na +1, Ca +2, Ta +5, Tl +1, Cu +1 and O -2.

Conventional cell of polymorph F2 at 300 K, from DFT's static cell and the learned potential's expansion by zero-point and thermal motion together
Polymorph F2's values are those of ordering F2-1 (Cm, 42 atoms) alone. It stands for 100% of the weight at 300 K, which is its own and that of any other orderings that weren't calculated and are assigned to it. It is periodic, so disorder among the sites isn't included.
| Space group | a (Å) | b | c | α (°) | β | γ |
| --- | --- | --- | --- | --- | --- | --- |
| Cm | 12.841 | 16.356 | 6.748 | 90.0 | 107.6 | 90.0 |

Its highest X-ray peaks from 2θ = 3.1° to 70°, simulated for a wavelength of 1.5406 Å and lines 0.12° wide, each given by the reflection that adds the most at its top, and how far the learned potential's own cell would shift that
| h k l | d (Å) | 2θ (°) | Peak's height (highest = 100) | Shift in 2θ (°) |
| --- | --- | --- | --- | --- |
| 1 1 0 | 9.799 | 9.02 | 64 | −0.02 |
| 0 2 0 | 8.178 | 10.81 | 45 | −0.02 |
| 2 0 −1 | 5.307 | 16.69 | 69 | −0.04 |
| 3 3 0 | 3.266 | 27.28 | 100 | −0.06 |
| 1 3 −2 | 2.867 | 31.17 | 50 | −0.02 |
| 1 5 −2 | 2.348 | 38.31 | 42 | −0.05 |

Mean square displacements in F2 at 300 K, in the learned potential (Å²)
| O | Na | K | Ca | Cu | Ta | Tl |
| --- | --- | --- | --- | --- | --- | --- |
| 0.0093 | 0.0321 | 0.0493 | 0.0072 | 0.0127 | 0.0055 | 0.0176 |

Limits and warnings
Texture, absorption, anomalous scattering and diffuse scattering are left out.
Each ordering is periodic, so lines that come only from its order would be weaker, broader or absent in a disordered sample.
With the force constants interpolated between the supercell's own wave vectors, F2 has imaginary modes down to 0.49i THz, which are left out of any sum that meets them. At q = (0, −2/5, 0) in the conventional cell's reciprocal axes, interpolation gives 0.49i THz, and a supercell that holds that wave vector gives 0.27 THz. So that mode is an artefact of the interpolation. False softness tends to overstate the atoms' thermal motion, and makes other values that hang on the lowest modes less sure.
For K in F2 49% of the rms force isn't harmonic at 300 K, so that element's motion is rough from there.
No separate long-range electric term is added to the phonons, so the splitting of longitudinal from transverse optical modes is missing at Γ and rough near it.
